# A swap for S179: NaInAgHgO2

Its self-consistent runs, the preliminary ones and those for corrections included. Energies and band edges depend on the cutoff and k-points, and different programs and functionals share no zero
| Program | Functional | Cutoff (eV) | Cell | Å³/atom | k-points | Energy (eV) | Pressure (GPa) | Largest force (eV/Å) |
| --- | --- | --- | --- | --- | --- | --- | --- | --- |
| Our DFT code | r2scan+rvv10 | 500 | Na4Ag4Hg4In4O8 | 15.541 | 11 | −118653.25361 | −0.210 | 0.0832 |
| Our DFT code | r2scan+rvv10 | 500 | Na4Ag4Hg4In4O8 | 15.551 | 35 | −118653.24055 | −0.002 | 0.0030 |
| Our DFT code | r2scan+rvv10 | 500 | Na4Ag4Hg4In4O8 | 15.551 | 75 | −118653.25211 | −0.008 | 0.0591 |
| Our DFT code | r2scan+rvv10 | 500 | Na16Ag16Hg16In16O32 | 15.551 | 10 | −474612.93714 | 0.027 | 0.0038 |
| Our DFT code | r2scan+rvv10 (spin) | 500 | Na16Ag16Hg16In16O32 | 15.551 | 10 | −474612.93714 | 0.027 | 0.0037 |
| Our DFT code | r2scan+rvv10 (spin) | 500 | Na16Ag16Hg16In16O32 | 15.551 | 10 | −474612.93714 | 0.027 | 0.0038 |
| Our DFT code | r2scan+rvv10 | 500 | Na16Ag16Hg16In16O32 | 15.551 | 10 | −474612.91592 | −0.009 | 0.0132 |
| Our DFT code | r2scan+rvv10 (spin) | 500 | Na16Ag16Hg16In16O32 | 15.551 | 10 | −474612.91592 | −0.009 | 0.0132 |
| Our DFT code | r2scan+rvv10 | 500 | Na16Ag16Hg16In16O32 | 15.551 | 10 | −474612.97622 | 0.093 | 0.0066 |
| Our DFT code | r2scan+rvv10 (spin) | 500 | Na16Ag16Hg16In16O32 | 15.551 | 10 | −474612.97622 | 0.093 | 0.0066 |
| Our DFT code | r2scan+rvv10 | 500 | Na4Ag4Hg4In4O8 | 15.551 | 118 | −118653.24863 | 0.005 | 0.0253 |
| Our DFT code | r2scan+rvv10 | 500 | Na4Ag4Hg4In4O8 | 15.551 | 39 | −118653.24974 |  |  |
| Our DFT code | r2scan+rvv10 | 500 | Na4Ag4Hg4In4O8 | 15.551 | 23 | −118653.23084 | 0.023 | 0.0282 |
| Our DFT code | r2scan+rvv10 | 500 | Na16Ag16Hg16In16O32 | 15.551 | 50 | −474613.03178 | 0.075 | 0.0414 |
| Our DFT code | r2scan+rvv10 | 500 | Na16Ag16Hg16In16O32 | 15.551 | 50 | −474612.97769 | 0.015 | 0.0438 |
| Our DFT code | r2scan+rvv10 | 500 | Na16Ag16Hg16In16O32 | 15.551 | 50 | −474612.95466 | −0.020 | 0.0476 |
| Our DFT code | r2scan+rvv10 | 500 | Na16Ag16Hg16In16O32 | 15.551 | 10 | −474612.92516 | 0.056 | 0.0042 |
| Our DFT code | r2scan+rvv10 | 500 | Na16Ag16Hg16In16O32 | 15.551 | 50 | −474612.99255 | 0.038 | 0.0325 |
